# The study of a defect in HSE06 for S39: TaVCu18As3PO24

Its self-consistent runs, the preliminary ones and those for corrections included. Energies and band edges depend on the cutoff and k-points, and different programs and functionals share no zero. A gap that is reported also takes in k-points off these meshes
| Program | Functional | Cutoff (eV) | Cell | Å³/atom | k-points | Energy (eV) | Band edges on its mesh (eV) | Pressure (GPa) | Largest force (eV/Å) |
| --- | --- | --- | --- | --- | --- | --- | --- | --- | --- |
| Our DFT code | r2scan+rvv10 | 500 | Cu18Ta1V1As3P1O24 | 11.461 | 10 | −161178.63420 | 11.0910 11.6870 | −0.349 | 0.1338 |
| Our DFT code | r2scan+rvv10 | 500 | Cu18Ta1V1As3P1O24 | 11.444 | 19 | −161178.63816 | 11.1160 11.7247 | −0.000 | 0.0004 |
| Our DFT code | r2scan+rvv10 | 500 | Cu18Ta1V1As3P1O24 | 11.444 | 52 | −161178.63825 | 11.1160 11.7247 | −0.000 | 0.0004 |
| Our DFT code | r2scan+rvv10 | 500 | Cu18Ta1V1As3P1O24 | 11.444 | 42 | −161178.63826 | 11.1160 11.7247 | −0.001 | 0.0004 |
| Our DFT code | r2scan (the frozen core as stored) | 500 | Cu18Ta1V1As3P1O24 | 11.444 | 10 | −161212.05613 | 11.1333 11.7542 | 1.430 | 0.0847 |
| Our DFT code | r2scan (the frozen core as stored) | 500 | Cu18Ta1V1As3P1O24 | 11.444 | 42 | −161212.05637 | 11.1333 11.7542 | 1.431 | 0.0847 |
| Our DFT code | r2scan (the frozen core as stored) | 500 | Cu18Ta1V1As3P1O24 | 11.444 | 42 | −161212.05637 | 11.1333 11.7542 |  |  |
| Our DFT code | hse06 (the frozen core as stored) | 500 | Cu18Ta1V1As3P1O24 | 11.444 | 6 | −161008.42787 | 10.2608 11.9248 |  |  |
| Our DFT code | r2scan (the frozen core as stored) | 500 | Cu18Ta1V1As3P1O24 | 11.444 | 19 | −161212.05627 | 11.1333 11.7542 | 1.431 | 0.0848 |
| VASP | r2scan | 420 | Cu18Ta1V1As3P1O24 | 11.444 | 19 | −506.56841 |  | −0.028 | 0.2854 |
| VASP | r2scan+rvv10 | 420 | Cu18Ta1V1As3P1O24 | 11.444 | 19 | −495.78590 |  | −1.380 | 0.3249 |
| Our DFT code | r2scan | 500 | Cu18Ta1V1As3P1O24 | 11.444 | 10 | −161212.01115 | 11.1352 11.7563 | 1.494 | 0.0645 |
| Our DFT code | r2scan | 500 | Cu18Ta1V1As3P1O24 | 11.444 | 42 | −161212.01139 | 11.1352 11.7563 | 1.494 | 0.0644 |
| Our DFT code | r2scan | 500 | Cu18Ta1V1As3P1O24 | 11.444 | 26 | −161212.01135 | 11.1352 11.7563 |  |  |
| Our DFT code | r2scan | 500 | Cu18Ta1V1As3P1O24 | 11.444 | 42 | −161212.01139 | 11.1352 11.7563 |  |  |

Its other runs
| Program | Run | Functional | Cutoff or basis | Atoms | k-mesh | Charge | Energy (eV) | Levels round the gap (eV) |
| --- | --- | --- | --- | --- | --- | --- | --- | --- |
| VASP | supercell | pbesol | 300 eV | 96 | one point |  | −581.39941 | 5.376 5.428 6.056 6.128 |
| VASP | supercell | pbesol | 300 eV | 97 | one point | -2 | −575.92184 | 5.655 5.728 6.094 6.246 |
| VASP | supercell | pbesol | 300 eV | 97 | one point | -2 | −576.13473 | 5.584 5.934 6.100 6.229 |
| VASP | supercell | pbesol | 300 eV | 97 | one point |  | −587.00059 | 5.374 5.418 5.441 6.096 |
| VASP | supercell | pbesol | 300 eV | 97 | one point |  | −586.68679 | 5.393 5.424 5.476 6.105 |
| VASP | supercell | pbesol | 300 eV | 97 | one point |  | −586.96371 | 5.361 5.378 5.439 6.109 |
| VASP | supercell | pbesol | 300 eV | 97 | one point |  | −587.96535 | 5.457 5.505 5.741 6.107 |
| VASP | supercell | pbesol | 300 eV | 97 | one point |  | −585.01561 | 5.354 5.401 5.458 6.154 |
| VASP | supercell | pbesol | 300 eV | 97 | one point |  | −587.10440 | 5.360 5.381 6.091 6.250; 5.397 5.428 5.505 5.520 |
| VASP | supercell | pbesol | 300 eV | 97 | one point | +2 | −597.75599 | 5.253 5.277 5.318 5.340 |
| VASP | supercell | pbesol | 300 eV | 97 | one point | +2 | −597.42311 | 5.249 5.272 5.309 5.372 |
| VASP | supercell | pbesol | 300 eV | 97 | one point | +2 | −597.59825 | 5.207 5.254 5.269 5.342 |
| VASP | supercell | pbesol | 300 eV | 97 | one point | +2 | −598.78850 | 5.308 5.340 5.343 5.701 |
| VASP | supercell | pbesol | 300 eV | 97 | one point | +2 | −595.15071 | 5.309 5.318 5.367 5.963 |
| VASP | supercell | pbesol | 300 eV | 97 | one point | -1 | −582.26075 | 5.544 5.641 6.113 6.234; 5.537 5.571 6.112 6.132 |
| VASP | supercell | pbesol | 300 eV | 97 | one point | -1 | −582.24380 | 5.549 5.719 6.096 6.218; 5.566 5.596 6.098 6.205 |
| VASP | supercell | pbesol | 300 eV | 97 | one point | +1 | −593.45359 | 5.357 5.363 5.711 6.090; 5.399 5.427 5.459 5.711 |
| VASP | supercell | pbesol | 300 eV | 97 | one point | +1 | −592.15385 | 5.304 5.338 5.399 6.091; 5.311 5.351 5.436 5.556 |
| VASP | supercell | pbesol | 300 eV | 97 | one point | +1 | −592.15081 | 5.275 5.322 6.075 6.209; 5.328 5.361 5.389 5.459 |
| VASP | supercell | r2scan+rvv10 | 420 eV | 96 | one point |  | −991.55433 | 5.109 5.156 6.074 6.119 |
| VASP | supercell | r2scan+rvv10 | 420 eV | 97 | one point | -2 | −987.43590 | 5.351 5.870 6.065 6.179 |
| VASP | supercell | r2scan+rvv10 | 420 eV | 97 | one point |  | −998.89180 | 5.181 5.224 5.520 6.127 |
| VASP | supercell | r2scan+rvv10 | 420 eV | 97 | one point | +2 | −1007.58202 | 4.969 4.993 5.028 5.089 |
| VASP | supercell | r2scan+rvv10 | 420 eV | 97 | one point | -1 | −993.55351 | 5.250 5.299 6.119 6.203; 5.289 5.482 6.120 6.142 |
| VASP | supercell | r2scan+rvv10 | 420 eV | 97 | one point | +1 | −1002.78861 | 4.986 5.031 6.074 6.219; 5.114 5.152 5.191 5.259 |
| VASP | supercell | pbesol | 300 eV | 96 | one point |  | −581.39068 | 5.377 5.437 6.053 6.126 |
| VASP | supercell | hse06 | 420 eV | 97 | one point | -1 | −666.38567 | 4.382 4.423 6.214 6.354; 4.423 5.321 6.202 6.351 |
| VASP | supercell | hse06 | 420 eV | 96 | one point |  | −663.75741 | 4.264 4.266 6.249 6.267 |
| VASP | supercell | hse06 | 420 eV | 97 | one point | -2 | −660.37764 | 4.591 5.361 6.070 6.265 |
